# Carrier masses: Ca2Sn5I2O6, polymorph S5

The nominal charges in Ca2Sn5I2O6 are Ca +2, Sn +2, I -1 and O -2.

Band edges (VASP, r²SCAN without spin–orbit coupling; interpolated by BoltzTraP2)
| State | Share that it stands for at 300 K | k-points | Valence top (eV) | Conduction bottom (eV) | Gap (eV) | Fit's miss at held-out points (meV) |
| --- | --- | --- | --- | --- | --- | --- |
| S5 | 1.00 | 396 | 4.303 | 5.863 | 1.560 | 0.1 |

Effective masses at 300 K and a net doping of 10¹⁷ per cm³, in mₑ (BoltzTraP2; the conductivity mass is the harmonic mean of three perpendicular axes; k and [u v w], a lattice direction within 8°, refer to the cell that was run, which may be oblique and unlike the conventional one, and directions in round brackets are Cartesian in its frame; ± is the largest change with a tenth of the k-points left out)
| State | Carriers | Edge's character in the run that relaxed the cell | Edge at k | Valleys there, with spin | Band's width (eV) | Conductivity mass | Lightest | Heaviest | Density-of-states mass |
| --- | --- | --- | --- | --- | --- | --- | --- | --- | --- |
| S5 | holes | O p 33%, Sn s 25%, I p 22%, Sn p 16% | (0.5, 0.5, 0) | 2 | 0.67 | 0.895 ± 0.001 | 0.62 along (−0.48, 0.77, 0.41) | 2.4 along [−1 −2 2] | 0.96 |
| S5 | electrons | Sn p 57%, O p 16% | (0.5, 0.5, 0) | 2 | 0.69 | 0.734 ± 0.001 | 0.41 along [2 −1 2] | 3.5 along (0.57, 0.61, −0.55) | 1.0 |

The undoped crystal, with the gap for atoms at rest widened by 0.92 eV, as the dielectric-dependent hybrid of r²SCAN widens it
| State | T (K) | Gap (eV) | N_c (per cm³) | N_v (per cm³) | Carriers of each kind (per cm³) |
| --- | --- | --- | --- | --- | --- |
| S5 | 300 | 2.48 | 2.7×10¹⁹ | 2.4×10¹⁹ | 0.036 |
| S5 | 600 | 2.48 | 8.8×10¹⁹ | 8.5×10¹⁹ | 3.3×10⁹ |
| S5 | 900 | 2.48 | 2.0×10²⁰ | 1.9×10²⁰ | 2.2×10¹³ |

The doped crystal at 300 K with one time between collisions (none for a conductivity mass over 3, and no Hall factor across an axis with such a mass)
| State | Carriers | Hall factor at 10¹⁷, for a field along the lightest, middle and heaviest axes |
| --- | --- | --- |
| S5 | holes | 1.01, 1.01, 0.99 |
| S5 | electrons | none, none, 1.00 |

No mobility from the Boltzmann equation
For holes and electrons: It would need the static permittivity and the elastic constants of this cell from DFT.

Wall time and hardware
VASP, r²SCAN, the density and the bands at 396 k-points, with their fit; 15 atoms; 2379 s on 16 CPUs (AMD EPYC)
BoltzTraP2, four fits of the bands with their transport sums; 15 atoms; 50 s on 4 CPUs (AMD EPYC)
BoltzTraP2, one fit with the sums for the Hall factor; 15 atoms; 17 s on 16 CPUs (AMD EPYC)
